# Thermal conductivity of the lattice: YMnCNO3, polymorph S3

The nominal charges in YMnCNO3 are Y +3, Mn +2, C +4, N -3 and O -2.

Thermal conductivity of the lattice of polymorph S3, from three-phonon and isotope scattering in the learned potential (phono3py, relaxation times, with the terms between branches)
| T (K) | Mean over directions (W/(m K)) | Share from coherence between branches |
| --- | --- | --- |
| 100 | 1.18 | 23% |
| 200 | 1.05 | 47% |
| 300 | 1.00 | 58% |
| 600 | 0.945 | 71% |
| 900 | 0.941 | 73% |

At 300 K, in W/(m K)
| Mean | Error bar | Along a | Along b | Along c | Mean with 30 nm grains |
| --- | --- | --- | --- | --- | --- |
| 1.00 | ±0.20 | 1.12 | 1.00 | 0.915 | 0.960 |

Sources of the error bar of S3, added in quadrature
| Source | Arithmetic | Change (W/(m K)) |
| --- | --- | --- |
| Mesh, carried on to an endless one | (1.005 − 0.927)/(∛(198/72) − 1) | 0.195 |
| Range of the constants | 0.920 − 0.927 | −0.007 |

Diffusivity κ/C and effusivity √(κC) of S3, from the mean conductivity and the harmonic heat capacity
| T (K) | κ (W/(m K)) | C (MJ/(m³ K)) | Diffusivity (mm²/s) | Effusivity (W √s/(m² K)) |
| --- | --- | --- | --- | --- |
| 100 | 1.18 | 1.09 | 1.08 | 1130 |
| 300 | 1.00 | 2.36 | 0.425 | 1540 |
| 600 | 0.945 | 2.92 | 0.324 | 1660 |

The modes of S3 at 300 K, with medians weighted by the heat carried as particles
| Median frequency (THz) | Speed (km/s) | Lifetime (ps) | Mean free path (nm) |
| --- | --- | --- | --- |
| 3.9 | 1.86 | 0.56 | 1.0 |

Anharmonicity of S3
| T (K) | Width ÷ frequency, capped at 100%, mean by heat capacity | Heat capacity in overdamped modes | Anharmonic share of the rms force |
| --- | --- | --- | --- |
| 100 | 3.8% | 0.0% | 21% |
| 300 | 8.2% | 0.0% | 29% |
| 600 | 14.2% | 0.2% | 45% |

Limits and warnings
The bar is the mean's alone, and covers the mesh and the range of the third-order constants, but those constants weren't tested against DFT for S3. It doesn't cover the harmonic supercell's size, four-phonon scattering, the shift of frequencies with temperature or defects, which may matter more.
In S3 the modes' widths at 300 K average 8% of their frequencies, counting none as over 100%, and modes wider than their frequency hold 0.0% of the heat capacity. The theory takes the widths to be small, so the value is far rougher than its bar.
The potential has no spins, so magnetic order, its heat capacity and its coupling to the lattice are left out.
In S3 45% of the rms force at 600 K isn't harmonic, so its values at that temperature and above are rough.
For Mn in S3 55% of the rms force isn't harmonic at 300 K, so that element's motion is rough from there.
No separate long-range electric term is added to the phonons, so the splitting of longitudinal from transverse optical modes is missing at Γ and rough near it.
The values are for a perfect crystal, and assume that the phase survives at each temperature.

Wall time and hardware
The test of anharmonicity, the third-order constants and phono3py's three runs, in the learned potential, for S3 (28 atoms in the cell): 424 s on one H100 and 20 CPU cores, both shared with up to five other calculations.


